# A search for the whole electrode reaction for F2-1: Mn2Zn3Cu2Ni2Cl18

Its self-consistent runs, the preliminary ones and those for corrections included. Energies and band edges depend on the cutoff and k-points, and different programs and functionals share no zero
| Program | Functional | Cutoff (eV) | Cell | Å³/atom | k-points | Energy (eV) | Pressure (GPa) | Largest force (eV/Å) |
| --- | --- | --- | --- | --- | --- | --- | --- | --- |
| VASP | r2scan+rvv10 (spin) | 500 | Cu1Cl2 | 23.128 | 25 | −24.36504 |  | 0.0871 |
| VASP | r2scan+rvv10 (spin) | 600 | Cu1Cl2 | 21.178 | 25 | −24.38651 | 0.010 | 0.0034 |
| VASP | r2scan+rvv10 (spin) | 600 | Cu1Cl2 | 21.162 | 25 | −24.38641 | 0.023 | 0.0008 |
| VASP | r2scan+rvv10 (spin) | 600 | Cu1Cl2 | 21.162 | 138 | −24.38654 | 0.097 | 0.0012 |
| VASP | r2scan+rvv10 | 500 | Cu1Cl2 | 21.162 | 41 | −24.13632 |  | 0.0253 |
| VASP | r2scan+rvv10 (spin) | 500 | Cu1Cl2 | 21.162 | 41 | −24.38835 |  | 0.0020 |
| VASP | r2scan+rvv10 (spin) | 500 | Cu2Cl4 | 21.162 | 34 | −48.74661 |  | 0.0020 |
| VASP | r2scan+rvv10 (spin) | 500 | Cu2Cl4 | 21.162 | 25 | −48.77505 |  | 0.0049 |
| VASP | r2scan+rvv10 (spin) | 500 | Cu2Cl4 | 21.162 | 32 | −48.78575 |  | 0.0073 |
| VASP | r2scan+rvv10 (spin) | 500 | Cu1Cl2 | 21.162 | 60 | −24.38833 |  | 0.0021 |
| VASP | r2scan+rvv10 (spin) | 500 | Cu2Cl4 | 21.162 | 37 | −48.75330 |  | 0.0093 |
| VASP | r2scan+rvv10 (spin) | 500 | Cu1Cl2 | 21.162 | 46 | −24.38836 |  | 0.0016 |
| VASP | r2scan+rvv10 (spin) | 600 | Cu2Cl4 | 21.162 | 58 | −48.78255 | 0.056 | 0.0100 |
| VASP | r2scan+rvv10 (spin) | 500 | Mn1Cl2 | 24.195 | 10 | −32.47869 |  | 0.0380 |
| VASP | r2scan+rvv10 (spin) | 600 | Mn1Cl2 | 22.569 | 8 | −32.50898 | 0.082 | 0.0157 |
| VASP | r2scan+rvv10 (spin) | 600 | Mn1Cl2 | 22.554 | 8 | −32.50902 | −0.001 | 0.0007 |
| VASP | r2scan+rvv10 (spin) | 500 | Mn2Cl4 | 22.554 | 13 | −64.99448 |  | 0.0136 |
| VASP | r2scan+rvv10 (spin) | 500 | Mn1Cl2 | 22.554 | 10 | −32.49601 |  | 0.0039 |
| VASP | r2scan+rvv10 (spin) | 500 | Mn2Cl4 | 22.554 | 8 | −64.99305 |  | 0.0037 |
| VASP | r2scan+rvv10 (spin) | 500 | Mn1Cl2 | 22.554 | 16 | −32.49589 |  | 0.0043 |
| VASP | r2scan+rvv10 (spin) | 500 | Mn2Cl4 | 22.554 | 21 | −64.99572 |  | 0.0138 |
| VASP | r2scan+rvv10 (spin) | 500 | Mn1Cl2 | 22.554 | 20 | −32.49610 |  | 0.0046 |
| VASP | r2scan+rvv10 (spin) | 500 | Mn4Cl8 | 22.554 | 13 | −129.99319 |  | 0.0294 |
| VASP | r2scan+rvv10 (spin) | 600 | Mn1Cl2 | 22.554 | 40 | −32.50901 | 0.148 | 0.0009 |
| VASP | r2scan+rvv10 (spin) | 500 | Ni1Cl2 | 21.144 | 12 | −27.15628 |  | 0.0125 |
| VASP | r2scan+rvv10 (spin) | 600 | Ni1Cl2 | 19.672 | 8 | −27.21132 | −0.010 | 0.0004 |
| VASP | r2scan+rvv10 | 500 | Ni1Cl2 | 19.672 | 12 | −25.72773 |  | 0.2777 |
| VASP | r2scan+rvv10 (spin) | 500 | Ni1Cl2 | 19.672 | 12 | −27.17567 |  | 0.0002 |
| VASP | r2scan+rvv10 (spin) | 500 | Ni2Cl4 | 19.672 | 18 | −54.31034 |  | 0.0279 |
| VASP | r2scan+rvv10 (spin) | 500 | Ni1Cl2 | 19.672 | 14 | −27.17697 |  | 0.0002 |
| VASP | r2scan+rvv10 (spin) | 500 | Ni2Cl4 | 19.672 | 8 | −54.35532 |  | 0.0013 |
| VASP | r2scan+rvv10 (spin) | 500 | Ni1Cl2 | 19.672 | 16 | −27.17627 |  | 0.0001 |
| VASP | r2scan+rvv10 (spin) | 500 | Ni2Cl4 | 19.672 | 21 | −54.31431 |  | 0.0327 |
| VASP | r2scan+rvv10 (spin) | 500 | Ni1Cl2 | 19.672 | 20 | −27.17695 |  | 0.0000 |
| VASP | r2scan+rvv10 (spin) | 500 | Ni4Cl8 | 19.672 | 5 | −108.70873 |  | 0.0063 |
| VASP | r2scan+rvv10 (spin) | 500 | Ni1Cl2 | 19.672 | 17 | −27.17619 |  | 0.0001 |
| VASP | r2scan+rvv10 (spin) | 600 | Ni1Cl2 | 19.672 | 49 | −27.21200 | 0.078 | 0.0010 |
| VASP | r2scan+rvv10 (spin) | 500 | Zn2Cl4 | 25.103 | 9 | −48.35465 |  | 0.0383 |
| VASP | r2scan+rvv10 | 600 | Zn2Cl4 | 23.543 | 6 | −48.38713 | 0.011 | 0.0022 |
| VASP | r2scan+rvv10 | 600 | Zn2Cl4 | 23.543 | 24 | −48.38867 | 0.087 | 0.0029 |
| VASP | r2scan+rvv10 (spin) | 500 | Ni2Cl4 | 21.002 | 14 | −53.88133 |  | 0.4537 |
| VASP | r2scan+rvv10 (spin) | 600 | Ni2Cl4 | 19.612 | 13 | −54.42179 | 0.090 | 0.0096 |
| VASP | r2scan+rvv10 (spin) | 600 | Ni2Cl4 | 19.647 | 12 | −54.42086 | 0.012 | 0.0017 |
| VASP | r2scan+rvv10 | 500 | Ni2Cl4 | 19.647 | 15 | −51.39817 |  | 0.2495 |
| VASP | r2scan+rvv10 (spin) | 500 | Ni2Cl4 | 19.647 | 15 | −54.35224 |  | 0.0032 |
| VASP | r2scan+rvv10 (spin) | 500 | Ni2Cl4 | 19.647 | 15 | −54.31040 |  | 0.0292 |
| VASP | r2scan+rvv10 (spin) | 500 | Ni4Cl8 | 19.647 | 11 | −108.63902 |  | 0.0171 |
| VASP | r2scan+rvv10 (spin) | 500 | Ni2Cl4 | 19.647 | 18 | −54.35334 |  | 0.0021 |
| VASP | r2scan+rvv10 (spin) | 500 | Ni4Cl8 | 19.647 | 10 | −108.71392 |  | 0.0002 |
| VASP | r2scan+rvv10 (spin) | 500 | Ni2Cl4 | 19.647 | 18 | −54.35302 |  | 0.0032 |
| VASP | r2scan+rvv10 (spin) | 600 | Ni4Cl8 | 19.535 | 6 | −108.85327 | 0.022 | 0.0025 |
| VASP | r2scan+rvv10 (spin) | 600 | Ni2Cl4 | 19.647 | 52 | −54.42253 | 0.051 | 0.0028 |
| VASP | r2scan+rvv10 (spin) | 500 | Ni2Cl4 | 21.002 | 39 | −53.88188 |  | 0.4531 |
| VASP | r2scan+rvv10 (spin) | 500 | Ni2Cl4 | 21.002 | 39 | −53.84478 |  | 0.4427 |
| VASP | r2scan+rvv10 (spin) | 500 | Ni4Cl8 | 21.002 | 21 | −107.77174 |  | 0.4533 |
| VASP | r2scan+rvv10 (spin) | 500 | Ni2Cl4 | 21.002 | 39 | −53.88163 |  | 0.4532 |
| VASP | r2scan+rvv10 (spin) | 500 | Zn12Cl24 | 26.457 | 4 | −289.82861 |  | 0.0721 |
| VASP | r2scan+rvv10 | 600 | Zn12Cl24 | 23.896 | 3 | −290.23111 | 0.047 | 0.0148 |
| VASP | r2scan+rvv10 | 600 | Zn12Cl24 | 23.896 | 11 | −290.23550 | 0.094 | 0.0148 |
| VASP | r2scan+rvv10 (spin) | 500 | Mn2Ni1Cl6 | 24.417 | 12 | −91.94048 |  | 0.0284 |
| VASP | r2scan+rvv10 (spin) | 600 | Mn2Ni1Cl6 | 21.600 | 9 | −92.13136 | 0.018 | 0.0111 |
| VASP | r2scan+rvv10 (spin) | 600 | Mn2Ni1Cl6 | 21.564 | 9 | −92.13244 | 0.001 | 0.0052 |
| VASP | r2scan+rvv10 (spin) | 500 | Mn2Ni1Cl6 | 21.564 | 9 | −92.07556 |  | 0.0645 |
| VASP | r2scan+rvv10 (spin) | 500 | Mn2Ni1Cl6 | 21.564 | 9 | −92.06991 |  | 0.0104 |
| VASP | r2scan+rvv10 (spin) | 500 | Mn2Ni1Cl6 | 21.564 | 9 | −92.06835 |  | 0.0238 |
| VASP | r2scan+rvv10 (spin) | 500 | Mn4Ni2Cl12 | 21.564 | 10 | −184.13516 |  | 0.0353 |
| VASP | r2scan+rvv10 (spin) | 500 | Mn2Ni1Cl6 | 21.564 | 13 | −92.07008 |  | 0.0103 |
| VASP | r2scan+rvv10 (spin) | 600 | Mn2Ni1Cl6 | 21.564 | 36 | −92.13940 | 0.052 | 0.0523 |
| VASP | r2scan+rvv10 (spin) | 500 | Mn2Ni1Cl6 | 24.417 | 20 | −91.94127 |  | 0.0288 |
| VASP | r2scan+rvv10 (spin) | 500 | Mn2Ni1Cl6 | 24.417 | 20 | −91.94570 |  | 0.0640 |
| VASP | r2scan+rvv10 (spin) | 500 | Mn2Ni1Cl6 | 24.417 | 20 | −91.93952 |  | 0.0366 |
| VASP | r2scan+rvv10 (spin) | 500 | Li1Cl1 | 16.998 | 10 | −14.03082 |  | 0.0000 |
| VASP | r2scan+rvv10 | 600 | Li1Cl1 | 16.451 | 10 | −14.03993 | −0.006 | 0.0000 |
| VASP | r2scan+rvv10 | 600 | Li1Cl1 | 16.451 | 35 | −14.04104 | 0.012 | 0.0000 |
| VASP | r2scan+rvv10 (spin) | 500 | Zn16Cu10 | 12.811 | 4 | −244.82243 |  | 0.0563 |
| VASP | r2scan+rvv10 | 600 | Zn16Cu10 | 12.660 | 4 | −244.75291 | 0.073 | 0.0014 |
| VASP | r2scan+rvv10 (spin) | 500 | Zn16Cu10 | 12.660 | 10 | −244.57436 |  | 0.0302 |
| VASP | r2scan+rvv10 | 500 | Zn16Cu10 | 12.660 | 10 | −244.57435 |  | 0.0290 |
| VASP | r2scan+rvv10 | 600 | Zn16Cu10 | 12.660 | 16 | −244.63630 | −0.517 | 0.0281 |
| VASP | r2scan+rvv10 (spin) | 500 | Zn1Cu3 | 11.938 | 10 | −40.52595 |  | 0.0000 |
| VASP | r2scan+rvv10 | 600 | Zn1Cu3 | 11.752 | 19 | −40.42472 | −0.017 | 0.0000 |
| VASP | r2scan+rvv10 (spin) | 500 | Zn1Cu3 | 11.752 | 28 | −40.46678 |  | 0.0000 |
| VASP | r2scan+rvv10 | 500 | Zn1Cu3 | 11.752 | 28 | −40.46678 |  | 0.0000 |
| VASP | r2scan+rvv10 | 600 | Zn1Cu3 | 11.752 | 110 | −40.44396 | −0.057 | 0.0000 |
| VASP | r2scan+rvv10 (spin) | 500 | Mn1Ni1 | 12.388 | 19 | −29.00332 |  | 0.0000 |
| VASP | r2scan+rvv10 (spin) | 600 | Mn1Ni1 | 12.318 | 40 | −29.01651 | 0.149 | 0.0000 |
| VASP | r2scan+rvv10 (spin) | 500 | Mn1Ni1 | 12.318 | 70 | −28.98461 |  | 0.0000 |
| VASP | r2scan+rvv10 (spin) | 500 | Mn1Ni1 | 12.318 | 70 | −28.98462 |  | 0.0000 |
| VASP | r2scan+rvv10 (spin) | 500 | Mn2Ni2 | 12.318 | 35 | −57.40765 |  | 0.0000 |
| VASP | r2scan+rvv10 (spin) | 500 | Mn2Ni2 | 12.318 | 115 | −57.34602 |  | 0.0000 |
| VASP | r2scan+rvv10 (spin) | 500 | Mn1Ni1 | 12.318 | 85 | −28.98802 |  | 0.0000 |
| VASP | r2scan+rvv10 (spin) | 500 | Mn2Ni2 | 12.318 | 115 | −57.40011 |  | 0.0000 |
| VASP | r2scan+rvv10 (spin) | 500 | Mn4Ni4 | 12.318 | 60 | −114.91513 |  | 0.0617 |
| VASP | r2scan+rvv10 (spin) | 600 | Mn1Ni1 | 12.318 | 168 | −29.02098 | −0.130 | 0.0000 |
